# A search for spin spirals for Fe2NiO4: FeCuNiO3

Its self-consistent runs, the preliminary ones and those for corrections included. Energies and band edges depend on the program, functional, cutoff and k-points. A gap that is reported also takes in k-points off these meshes
| Program | Functional | Cutoff (eV) | Cell | Å³/atom | k-points | Energy (eV) | Band edges on its mesh (eV) | Pressure (GPa) | Largest force (eV/Å) |
| --- | --- | --- | --- | --- | --- | --- | --- | --- | --- |
| Our DFT code | r2scan+rvv10 (spin) | 500 | Ni2Fe4O8 | 10.449 | 64 | −34176.37360 | 10.7112 11.4657 | −5.798 | 0.3253 |
| Our DFT code | r2scan+rvv10 (spin) | 500 | Ni2Fe4O8 | 10.449 | 172 | −34175.55631 | 10.7134 11.7971 | −3.547 | 0.5808 |
| Our DFT code | r2scan+rvv10 (spin) | 500 | Ni2Fe4O8 | 10.449 | 64 | −34175.75909 | 10.8263 11.5008 | −4.236 | 0.5011 |
| Our DFT code | r2scan+rvv10 (spin) | 500 | Ni2Fe4O8 | 10.449 | 64 | −34175.20038 | 10.8276 11.2792 | −1.979 | 0.3570 |
| Our DFT code | r2scan+rvv10 (spin) | 500 | Ni4Fe8O16 | 10.449 | 45 | −68351.41092 | 10.5547 11.7925 | −3.881 | 0.5611 |
| Our DFT code | r2scan+rvv10 (spin) | 500 | Ni4Fe8O16 | 10.449 | 45 | −68350.95241 | 10.7485 11.7883 | −3.240 | 0.6026 |
| Our DFT code | r2scan+rvv10 (spin) | 500 | Ni4Fe8O16 | 10.449 | 45 | −68351.44269 | 10.6495 11.4791 | −3.859 | 0.3871 |
| Our DFT code | r2scan+rvv10 (spin) | 500 | Ni4Fe8O16 | 10.449 | 45 | −68350.84941 | 10.6801 11.3465 | −2.763 | 0.2878 |
| Our DFT code | r2scan+rvv10 (spin) | 500 | Ni2Fe4O8 | 10.449 | 100 | −34175.80139 | 10.8659 11.6009 | −4.171 | 0.4084 |
| Our DFT code | r2scan+rvv10 (spin) | 500 | Ni2Fe4O8 | 10.449 | 100 | −34176.05860 | 10.8657 11.4862 | −5.006 | 0.4487 |
| Our DFT code | r2scan+rvv10 (spin) | 500 | Ni2Fe4O8 | 10.449 | 64 | −34174.62562 | 10.8090 11.2576 | 0.066 | 0.0153 |
| Our DFT code | r2scan+rvv10 (spin) | 500 | Ni4Fe8O16 | 10.449 | 45 | −68349.25125 | 10.8090 11.2541 | 0.066 | 0.0153 |
| Our DFT code | r2scan+rvv10 (spin) | 500 | Ni4Fe8O16 | 10.449 | 60 | −68351.50782 | 10.6699 11.6949 | −3.931 | 0.6142 |
| Our DFT code | r2scan+rvv10 (spin) | 500 | Ni2Fe4O8 | 10.449 | 197 | −34176.37360 | 10.7112 11.4657 | −5.798 | 0.3253 |
| Our DFT code | r2scan+rvv10 (spin) | 500 | Ni4Fe8O16 | 10.449 | 45 | −68351.45021 | 10.6332 11.4784 | −3.863 | 0.5000 |
| Our DFT code | r2scan+rvv10 (spin) | 500 | Ni2Fe4O8 | 10.449 | 201 | −34176.37361 | 10.7112 11.4657 | −5.798 | 0.3253 |
| Our DFT code | r2scan+rvv10 (non-collinear) | 500 | Ni6Fe12O24 | 10.449 | 39 | −102528.37297 | 10.6354 11.4226 |  |  |
| Our DFT code | r2scan+rvv10 (spin) | 500 | Ni2Fe4O8 | 10.449 | 182 | −34176.37360 | 10.7112 11.4657 | −5.798 | 0.3253 |
| Our DFT code | r2scan+rvv10 (spin) | 500 | Ni4Fe8O16 | 10.449 | 98 | −68351.48512 | 10.6267 11.7084 | −3.914 | 0.4823 |
| Our DFT code | r2scan+rvv10 (spin) | 500 | Ni2Fe4O8 | 10.449 | 194 | −34176.37359 | 10.7112 11.4657 | −5.798 | 0.3253 |
| Our DFT code | r2scan+rvv10 (non-collinear) | 500 | Ni6Fe12O24 | 10.449 | 30 | −102527.59909 | 10.7215 11.7364 |  |  |
| Our DFT code | r2scan+rvv10 (spin) | 500 | Ni2Fe4O8 | 10.449 | 203 | −34176.37360 | 10.7112 11.4657 | −5.798 | 0.3253 |
